# The study of a defect for S1: Se4Si3Cl4

Its self-consistent runs, the preliminary ones and those for corrections included. Energies and band edges depend on the cutoff and k-points, and different programs and functionals share no zero. A gap that is reported also takes in k-points off these meshes
| Program | Functional | Cutoff (eV) | Cell | Å³/atom | k-points | Energy (eV) | Band edges on its mesh (eV) | Pressure (GPa) | Largest force (eV/Å) |
| --- | --- | --- | --- | --- | --- | --- | --- | --- | --- |
| Our DFT code | r2scan+rvv10 | 500 | Si6Se8Cl8 | 27.720 | 10 | −56329.35491 | 3.1159 6.1272 | −0.001 | 0.0488 |
| Our DFT code | r2scan+rvv10 | 500 | Si6Se8Cl8 | 27.531 | 10 | −56329.36023 | 3.1891 6.1422 | 0.000 | 0.0002 |
| Our DFT code | r2scan+rvv10 | 500 | Si6Se8Cl8 | 27.531 | 31 | −56329.36104 | 3.2138 6.1412 | −0.000 | 0.0010 |
| Our DFT code | r2scan (the frozen core as stored) | 500 | Si6Se8Cl8 | 27.531 | 10 | −56348.08408 | 3.1997 6.1721 | 0.523 | 0.0667 |
| Our DFT code | r2scan (the frozen core as stored) | 500 | Si6Se8Cl8 | 27.531 | 31 | −56348.08484 | 3.2240 6.1709 | 0.522 | 0.0666 |
| Our DFT code | r2scan (the frozen core as stored) | 500 | Si6Se8Cl8 | 27.531 | 31 | −56348.08484 | 3.2240 6.1709 |  |  |
| Our DFT code | hse06 (the frozen core as stored) | 500 | Si6Se8Cl8 | 27.531 | 6 | −56241.74473 | 2.8222 6.3837 |  |  |
| Our DFT code | r2scan (the frozen core as stored) | 500 | Si6Se8Cl8 | 27.531 | 20 | −56348.08472 | 3.2043 6.2333 | 0.522 | 0.0666 |
| VASP | r2scan | 330 | Si6Se8Cl8 | 27.531 | 20 | −235.82722 |  | 0.450 | 0.0953 |
| VASP | r2scan+rvv10 | 330 | Si6Se8Cl8 | 27.531 | 20 | −232.19145 |  | −0.082 | 0.0455 |
| Our DFT code | r2scan | 500 | Si6Se8Cl8 | 27.531 | 10 | −56348.09668 | 3.2038 6.1804 | 0.592 | 0.0490 |
| Our DFT code | r2scan | 500 | Si6Se8Cl8 | 27.531 | 31 | −56348.09744 | 3.2280 6.1793 | 0.591 | 0.0483 |
| Our DFT code | r2scan | 500 | Si6Se8Cl8 | 27.531 | 10 | −56348.09668 | 3.2038 6.1804 |  |  |
| VASP | r2scan+rvv10 | 330 | P4 | 20.719 | 50 | −35.56691 |  | −1.280 | 0.0381 |
| VASP | r2scan+rvv10 | 330 | Se3 | 29.201 | 38 | −42.45090 |  | −0.682 | 0.0596 |
| VASP | r2scan+rvv10 | 330 | Si2 | 20.168 | 22 | −17.40249 |  | −0.730 | 0.0000 |
| Our DFT code | r2scan+rvv10 (spin) | 500 | Si4Cl16 | 35.023 | 8 | −19908.50470 | −2.1457 4.1202 | −0.725 | 0.0626 |
| Our DFT code | r2scan+rvv10 | 500 | Si4Cl16 | 27.359 | 6 | −19908.99155 | −0.2159 5.9998 | −0.027 | 0.0396 |
| Our DFT code | r2scan+rvv10 | 500 | Si4Cl16 | 27.384 | 6 | −19908.99242 | −0.2630 5.9954 | 0.002 | 0.0054 |
| Our DFT code | r2scan+rvv10 | 500 | Si4Cl16 | 27.384 | 28 | −19908.99274 | −0.2353 5.9953 | 0.002 | 0.0054 |
| Our DFT code | r2scan+rvv10 (spin) | 500 | Si4Se8 | 28.550 | 14 | −46374.91010 | 3.8923 6.7499 | −0.644 | 0.0565 |
| Our DFT code | r2scan+rvv10 | 500 | Si4Se8 | 26.751 | 9 | −46374.98345 | 4.6663 7.4174 | −0.075 | 0.0312 |
| Our DFT code | r2scan+rvv10 | 500 | Si4Se8 | 26.598 | 9 | −46374.98595 | 4.7342 7.4700 | −0.007 | 0.0026 |
| Our DFT code | r2scan+rvv10 | 500 | Si4Se8 | 26.598 | 44 | −46374.98987 | 4.7450 7.3357 | −0.010 | 0.0036 |
| Our DFT code | r2scan+rvv10 (spin) | 500 | P4Se14 | 30.062 | 10 | −79710.64395 | 4.3160 5.7383 | −0.744 | 0.2207 |
| Our DFT code | r2scan+rvv10 | 500 | P4Se14 | 27.077 | 7 | −79710.85059 | 5.4930 6.7170 | 0.016 | 0.0093 |
| Our DFT code | r2scan+rvv10 | 500 | P4Se14 | 27.159 | 10 | −79710.84003 | 5.4590 6.6924 | 0.005 | 0.0117 |
| Our DFT code | r2scan+rvv10 | 500 | P4Se14 | 27.159 | 46 | −79710.85358 | 5.4592 6.6950 | 0.000 | 0.0405 |
| Our DFT code | r2scan+rvv10 (spin) | 500 | P8Se12 | 29.966 | 8 | −71792.02212 | 3.5810 5.7861 | −0.811 | 0.1208 |
| Our DFT code | r2scan+rvv10 | 500 | P8Se12 | 25.228 | 8 | −71792.53003 | 5.5948 7.6019 | 0.003 | 0.0056 |
| Our DFT code | r2scan+rvv10 | 500 | P8Se12 | 25.228 | 30 | −71792.52586 | 5.6141 7.5375 | 0.010 | 0.0059 |

Its other runs
| Program | Run | Functional | Cutoff or basis | Atoms | k-mesh | Charge | Energy (eV) | Levels round the gap (eV) |
| --- | --- | --- | --- | --- | --- | --- | --- | --- |
| VASP | supercell | pbesol | 300 eV | 66 | one point |  | −294.97430 | 1.365 1.390 4.087 4.244 |
| VASP | supercell | pbesol | 300 eV | 66 | one point | +1 | −295.81560 | 1.258 1.299 3.022 3.723 |
| VASP | supercell | pbesol | 300 eV | 66 | one point | +1 | −295.84014 | 1.219 1.286 3.058 3.729 |
| VASP | supercell | pbesol | 300 eV | 66 | one point | +1 | −293.75213 | 1.517 1.568 2.568 3.912 |
| VASP | supercell | pbesol | 300 eV | 66 | one point | -1 | −290.42072 | 1.897 2.408 4.162 4.305 |
| VASP | supercell | pbesol | 300 eV | 66 | one point | -1 | −290.31408 | 2.104 2.289 4.140 4.282 |
| VASP | supercell | pbesol | 300 eV | 66 | one point | -1 | −289.87081 | 2.191 2.269 4.033 4.119 |
| VASP | supercell | pbesol | 300 eV | 66 | one point | -1 | −290.35924 | 1.843 2.395 4.161 4.261 |
| VASP | supercell | pbesol | 300 eV | 66 | one point | -1 | −290.28511 | 2.070 2.566 4.134 4.209 |
| VASP | supercell | pbesol | 300 eV | 66 | one point |  | −292.97914 | 1.385 2.490 4.069 4.089; 1.367 1.421 2.865 4.096 |
| VASP | supercell | pbesol | 300 eV | 66 | one point |  | −292.97618 | 1.385 2.450 4.079 4.099; 1.370 1.420 2.835 4.105 |
| VASP | supercell | pbesol | 300 eV | 66 | one point |  | −292.97863 | 1.379 2.489 4.064 4.093; 1.362 1.415 2.860 4.092 |
| VASP | supercell | r2scan+rvv10 | 330 eV | 66 | one point |  | −696.53460 | 1.112 1.131 4.254 4.455 |
| VASP | supercell | r2scan+rvv10 | 330 eV | 66 | one point | +1 | −697.31105 | 0.977 1.042 3.133 3.860 |
| VASP | supercell | r2scan+rvv10 | 330 eV | 66 | one point | -1 | −691.94983 | 1.787 2.339 4.335 4.506 |
| VASP | supercell | r2scan+rvv10 | 330 eV | 66 | one point |  | −694.53666 | 1.126 2.302 4.216 4.228; 1.114 1.171 3.042 4.260 |
| VASP | supercell | pbesol | 300 eV | 66 | one point |  | −294.96980 | 1.354 1.382 4.081 4.239 |
